# Local structure and the atoms' vibrations: Mn5Co3F26, polymorph S55

The nominal charges in Mn5Co3F26 are Mn +4, Co +2 and F -1.

Local structure and the atoms' vibrations of polymorph S55: near contacts, from the learned potential's harmonic phonons
| Pair | Contacts in the primitive cell | Mean length (Å) | Static variance (Å²) | Thermal σ² at 20 K (Å²) | At 300 K | Range of lengths (Å) | Range of σ² at 300 K |
| --- | --- | --- | --- | --- | --- | --- | --- |
| Mn–F | 30 | 1.857 | 0.0087 | 0.0024 | 0.0032 | 1.706 to 2.066 | 0.0017 to 0.0058 |
| Co–F | 18 | 1.949 | 0.0062 | 0.0030 | 0.0046 | 1.707 to 2.011 | 0.0017 to 0.0064 |

The atoms' vibrations in S55, where β is the reduced partition function ratio for a nominal isotope one unit heavier than the element's mean mass
| Element | Kinetic energy at 300 K (meV) | Mean force constant (N/m) | 1000 ln β per mass unit at 300 K | At 600 K |
| --- | --- | --- | --- | --- |
| F | 48.01 | 153 | 17.86 | 4.78 |
| Mn | 50.02 | 547 | 7.78 | 2.11 |
| Co | 44.70 | 298 | 3.82 | 1.01 |

Limits and warnings
The motion is harmonic, so the peaks are symmetric. These values have no error bar of their own.
The potential has no spins, so magnetic order, its heat capacity and its coupling to the lattice are left out.
For Co in S55 43% of the rms force isn't harmonic at 600 K, so that element's motion is rough from there.
No separate long-range electric term is added to the phonons, so the splitting of longitudinal from transverse optical modes is missing at Γ and rough near it.

Wall time and hardware
The phonons, the pair distributions and the neutron spectra together, in the learned potential, for S55 (34 atoms in the cell): 26 s on one H100 and 20 CPU cores, both shared with up to five other calculations.
